# Excerpts of the magnetic runs: Dy3V3Pb2F32 (part 3 of 4)

These runs are our DFT code's, and start from VASP's structure. Unless another functional is named they are based on r²SCAN, with a Hubbard U where the polymorph has one.

The nominal charges in Dy3V3Pb2F32 are Dy +3, V +5, Pb +4 and F -1.

The routes to the ground state at that U, polymorph S23. Each is named for its start, which the run is free to leave. The fillings tried have the nominal charge's count of electrons, or one within an electron of it. Where none of them beat the state that the search began with, an element's lowest filling is that state's
route                          E (eV)         gap (eV)  moments (μB)
lowest of all                  -90391.09973   1.566     Dy +4.91,+4.92,+4.92
each element's lowest filling  -90391.0996    1.568     Dy +4.91,+4.92,+4.92
Our code's search              -90391.09972   1.566     Dy +4.91,+4.92,+4.92
U-ramping                      not converged            none

Unlike fillings after relaxation of the cell and atoms in r²SCAN+U+D4, polymorph S23. The spin orders are calculated on filling 1
state      atoms  volume (Å³ an atom)  space group  E (eV)        gap (eV)  moments (μB)
filling 1  40     14.474               P1           -90392.95963  1.745     Dy +4.91,+4.92,+4.93
filling 2  40     14.463               P1           -90392.95026  1.715     Dy +4.91,+4.92,+4.93

The primitive cell to which the supercells and wavevectors below refer, and its spins, polymorph S23
a =   5.3314  -0.0090   0.0117  (Å; length 5.331)
b =  -2.4295   7.7391   0.0167  (Å; length 8.111)
c =  -1.7629  -3.1245  14.0264  (Å; length 14.478)
element  fractional position   moment (μB)
Dy       0.5570 0.3965 0.0083  +4.91
Dy       0.1664 0.8680 0.6174  +4.92
Dy       0.8209 0.5909 0.7673  +4.93

Collinear spin orders in r²SCAN+U, polymorph S23, with the occupation matrices held (which in tests changed such energies by up to about a third): the lowest 14 of 32, each against parallel spins in its own supercell (rows of the matrix on the primitive cell)
supercell    spins   above parallel (meV a primitive cell)  gap (eV)
101/010/002  uuuddd  -0.093                                 1.75
200/010/001  uddduu  -0.092                                 1.75
100/011/002  ududud  -0.080                                 1.75
100/020/001  uudddu  -0.080                                 1.75
110/020/001  uddduu  -0.078                                 1.75
101/011/002  uuuddd  -0.078                                 1.75
100/010/001  uud     -0.075                                 1.75
100/010/002  ududud  -0.075                                 1.75
110/020/001  uudddu  -0.070                                 1.75
100/010/002  uuudud  -0.070                                 1.74
101/011/002  ududud  -0.069                                 1.75
100/010/001  udd     -0.065                                 1.74
100/010/002  uuuddd  -0.065                                 1.74
100/020/001  uddduu  -0.060                                 1.74

The order that is called the lowest from here on, polymorph S23
uud in 100/010/001
It lies 0.018 meV a primitive cell above uuuddd in 101/010/002, and is taken because a near-tie goes to the earlier supercell in a fixed list, and to parallel spins.

Heisenberg fit, E = −Σ J s·s′ over pairs of unit spins within 9.5 Å, polymorph S23: 32 orders, rms energy 0.055 meV, rms miss of an order that is left out 0.003 meV
pair   distance (Å)  pairs a cell  J (meV)         error (meV)
Dy–Dy  3.64–3.64     1             -0.010          0.000
Dy–Dy  4.28–4.28     1             -0.030          0.000
Dy–Dy  5.15–5.15     1             0.002           0.001
Dy–Dy  5.33–5.33     3             -0.001          0.000
Dy–Dy  5.69–5.73     2             0.002           0.000
Dy–Dy  6.20–6.20     1             -0.002          0.000
Dy–Dy  6.63–6.63     1             0.000           0.000
Dy–Dy  6.76–6.76     1             -0.002          0.000
Dy–Dy  7.48–7.48     1             0.000           0.000
Dy–Dy  7.54–7.54     1             not determined
Dy–Dy  7.76–7.76     1             0.000           0.000
Dy–Dy  7.82–7.83     2             -0.001          0.000
Dy–Dy  8.10–8.11     4             0.000           0.000
Dy–Dy  8.25–8.26     4             0.000           0.000
Dy–Dy  8.77–8.79     2             not determined
Dy–Dy  9.42–9.42     1             not determined

Our DFT code, HSE06, polymorph S23, the lowest order, run in supercell 100/010/001
Crystal: 40 atoms, lattice volume = 578.951 Å³
Magnetization: 5.0000 μB (178.0000 up, 173.0000 down)
Absolute magnetization: 15.0618 μB (∫|ρ↑−ρ↓|, with the PAW one-centre terms)
E sigma→0 (E₀):  -90259.817152 eV

Our DFT code, HSE06, polymorph S23, a rival (udd in 100/010/001), run in supercell 100/010/001
Crystal: 40 atoms, lattice volume = 578.951 Å³
Magnetization: -5.0000 μB (173.0000 up, 178.0000 down)
Absolute magnetization: 15.0614 μB (∫|ρ↑−ρ↓|, with the PAW one-centre terms)
E sigma→0 (E₀):  -90259.817147 eV

That rival above the lowest order, polymorph S23. It is the closest among the orders that fit one supercell with the lowest, kept their moments before the hybrid and differ from it in the fitted pairs' alignments. The hybrid's difference is rounded to a hundredth of a meV
functional  meV a primitive cell
r²SCAN+U    0.010
HSE06       0.000
other orders that lie below that rival in r²SCAN+U and weren't run in HSE06: 10, the nearest within 0.000 meV of the lowest

No Monte Carlo for polymorph S23, as the fit doesn't determine the couplings: the orders' rms energy is under a tenth of a meV
range of the orders' energies, a spin, over k_B (K): 0.366

The lowest order after its own relaxation in r²SCAN+U+D4, polymorph S23
state         atoms  volume (Å³ an atom)  space group  E (eV)       gap (eV)  moments (μB)
lowest order  40     14.474               P1           -90392.9597  1.75      Dy +4.91,+4.92,-4.93



Our DFT code, the run with spin–orbit coupling, polymorph S23. Fully relativistic potentials give this energy a zero of its own.
  R²SCAN+U gives a shell that isn't half full too little orbital moment, in an f shell by several times, so its orbital and total
  moments here are unreliable
Magnetization: |M| = 4.9547 μB,  M = (+4.9547, -0.0008, -0.0002) μB
E sigma→0 (E₀):  -90258.869092 eV
--- Hubbard shell moments (per corrected site; Tr N in electrons; μ in μ_B) ---
  shell 0 (Dy): Tr N=9.0121  μ_S=(+4.8693, +0.0010, -0.0006)  μ_L=(+0.8047, +0.0184, -0.0103)  μ=(+5.6740, +0.0194, -0.0109)
  shell 1 (Dy): Tr N=9.0120  μ_S=(+4.8689, -0.0025, +0.0001)  μ_L=(+0.7836, -0.0425, +0.0049)  μ=(+5.6526, -0.0450, +0.0051)
  shell 2 (Dy): Tr N=9.0091  μ_S=(-4.8718, +0.0008, -0.0000)  μ_L=(-0.7965, +0.0188, -0.0042)  μ=(-5.6684, +0.0196, -0.0043)

Our DFT code, high-frequency dielectric response in HSE06, polymorph S23
The run left the spins that it started with, so it sets no share of exact exchange, and the final method is HSE06+D4.

On the structure relaxed in HSE06+D4, polymorph S23 (40 atoms, P1, 14.96 Å³ an atom). The gaps are between the points of a coarse k-mesh, and so are upper limits
method and order          E (eV)        gap (eV)  net moment (μB)  moments (μB)
HSE06+D4, lowest order    -90263.61047  3.121     5.0              Dy +4.91,+4.92,-4.93
HSE06+D4, parallel spins  -90263.61048  3.112     15.0             Dy +4.91,+4.92,+4.93

The lowest order's own cell after that relaxation, and its moments over 0.3 μB, polymorph S23
a =   5.4205  -0.0040  -0.0136  (Å; length 5.421)
b =  -2.4628   7.7889   0.0095  (Å; length 8.169)
c =  -1.8623  -3.1816  14.1796  (Å; length 14.651)
element  fractional position   moment (μB)
Dy       0.5574 0.3970 0.0048  +4.92
Dy       0.1642 0.8689 0.6212  +4.92
Dy       0.8213 0.5893 0.7673  -4.93

Starting structure, polymorph S28, as r²SCAN+rVV10 relaxed it
atoms  volume (Å³ an atom)
40     14.487

Our DFT code, linear response in r²SCAN+U, polymorph S28, in a first state, with U in = Dy 4.0 eV, cell repeated 2×1×1
Crystal: 80 atoms, lattice volume = 1158.979 Å³
Dy (atom 35 and its equivalents): n₀ = 9.0076, χ₀ = -0.0143 eV⁻¹, χ = -0.0141 eV⁻¹, U = 1.079 eV
Dy (atom 36 and its equivalents): n₀ = 9.0061, χ₀ = -0.0150 eV⁻¹, χ = -0.0148 eV⁻¹, U = 0.985 eV
Dy (atom 37 and its equivalents): n₀ = 9.0072, χ₀ = -0.0159 eV⁻¹, χ = -0.0157 eV⁻¹, U = 1.028 eV

Mean energy of the shell's filled levels (eV), polymorph S28, and the U at which r²SCAN+U meets HSE06: U in + (HSE06 − at U in) / (at U in + 1 − at U in)
element  measured from                      HSE06  at U in  at U in + 1  U (eV)
Dy       the mean of the filled F p levels  0.778  0.05     -0.49        2.65

Our DFT code, linear response in r²SCAN+U, polymorph S28, in the lowest state of the search below, with U in = Dy 2.65 eV, cell repeated 2×1×1
Crystal: 80 atoms, lattice volume = 1158.979 Å³
Dy (atom 35 and its equivalents): n₀ = 9.0127, χ₀ = -0.0186 eV⁻¹, χ = -0.0182 eV⁻¹, U = 1.175 eV
Dy (atom 36 and its equivalents): n₀ = 9.0116, χ₀ = -0.0195 eV⁻¹, χ = -0.0191 eV⁻¹, U = 1.212 eV
Dy (atom 37 and its equivalents): n₀ = 9.0126, χ₀ = -0.0229 eV⁻¹, χ = -0.0221 eV⁻¹, U = 1.744 eV

Mean energy of the shell's filled levels (eV), polymorph S28, and the U at which r²SCAN+U meets HSE06: U in + (HSE06 − at U in) / (at U in + 1 − at U in)
element  measured from                      HSE06  at U in  at U in + 1  U (eV)
Dy       the mean of the filled F p levels  0.778  0.778    0.239        2.65

U by element, polymorph S28. The U used comes from the state before the last search, as the mean over that element's sites, and the last column is how far it moves when recalculated in that search's lowest state
element  U used (eV)  from              change (eV)
Dy       2.65         matched to HSE06  0.0

Occupation-matrix control in r²SCAN+U, polymorph S28, Dy with 9 electrons: 37 of 37 starts converged, and the lowest 11 end within 1 meV an ion of each other.
  
above lowest (eV an ion)  gap (eV)  moments (μB)
0.0000                    0.68      Dy |m| 4.90 to 4.92

The routes to the ground state at that U, polymorph S28. Each is named for its start, which the run is free to leave. The fillings tried have the nominal charge's count of electrons, or one within an electron of it. Where none of them beat the state that the search began with, an element's lowest filling is that state's
route                          E (eV)         gap (eV)  moments (μB)
lowest of all                  -90391.12947   0.682     Dy +4.92,+4.90,+4.90
each element's lowest filling  -90391.12923   0.681     Dy +4.92,+4.90,+4.90
Our code's search              -90391.12947   0.682     Dy +4.92,+4.90,+4.90
U-ramping                      not converged            none

Unlike fillings after relaxation of the cell and atoms in r²SCAN+U+D4, polymorph S28. The spin orders are calculated on filling 1
state      atoms  volume (Å³ an atom)  space group  E (eV)        gap (eV)  moments (μB)
filling 1  40     14.942               P1           -90392.92546  0.888     Dy +4.92,+4.91,+4.90
filling 2  40     14.943               P1           -90392.91255  0.882     Dy +4.92,+4.91,+4.90

The primitive cell to which the supercells and wavevectors below refer, and its spins, polymorph S28
a =   5.4009   0.0013   0.0002  (Å; length 5.401)
b =  -2.6106   7.7479   0.0042  (Å; length 8.176)
c =  -1.2191  -3.8671  14.2796  (Å; length 14.844)
element  fractional position   moment (μB)
Dy       0.2145 0.1958 0.1874  +4.92
Dy       0.7672 0.3816 0.0241  +4.91
Dy       0.9422 0.5788 0.3516  +4.90

Collinear spin orders in r²SCAN+U, polymorph S28, with the occupation matrices held (which in tests changed such energies by up to about a third): the lowest 14 of 32, each against parallel spins in its own supercell (rows of the matrix on the primitive cell)
supercell    spins   above parallel (meV a primitive cell)  gap (eV)
100/020/001  uddduu  -0.313                                 0.89
100/010/002  uddduu  -0.312                                 0.89
100/010/001  udd     -0.311                                 0.89
100/011/002  uddduu  -0.310                                 0.89
101/010/002  uddduu  -0.267                                 0.90
200/010/001  uddduu  -0.267                                 0.90
101/011/002  uddduu  -0.266                                 0.90
110/020/001  uddduu  -0.265                                 0.90
100/010/001  uud     -0.192                                 0.89
100/010/002  uudddu  -0.192                                 0.89
100/011/002  uudddu  -0.191                                 0.89
100/020/001  uudddu  -0.188                                 0.89
101/011/002  uudddu  -0.187                                 0.90
110/020/001  uudddu  -0.186                                 0.90

The order that is called the lowest from here on, polymorph S28
udd in 100/010/001
It lies 0.002 meV a primitive cell above uddduu in 100/020/001, and is taken because a near-tie goes to the earlier supercell in a fixed list, and to parallel spins.


Our DFT code, HSE06, polymorph S28, the lowest order, run in supercell 100/010/002
Crystal: 80 atoms, lattice volume = 1195.351 Å³
Magnetization: -10.0000 μB (346.0000 up, 356.0000 down)
Absolute magnetization: 30.1187 μB (∫|ρ↑−ρ↓|, with the PAW one-centre terms)
E sigma→0 (E₀):  -180519.590726 eV

Our DFT code, HSE06, polymorph S28, a rival (uddduu in 100/010/002), run in supercell 100/010/002
Crystal: 80 atoms, lattice volume = 1195.351 Å³
Magnetization: 0.0000 μB (351.0000 up, 351.0000 down)
Absolute magnetization: 30.1187 μB (∫|ρ↑−ρ↓|, with the PAW one-centre terms)
E sigma→0 (E₀):  -180519.590726 eV

That rival above the lowest order, polymorph S28. It is the closest among the orders that fit one supercell with the lowest, kept their moments before the hybrid and differ from it in the fitted pairs' alignments. The hybrid's difference is rounded to a hundredth of a meV
functional  meV a primitive cell
r²SCAN+U    -0.001
HSE06       0.000
other orders that lie below that rival in r²SCAN+U and weren't run in HSE06: 1, the nearest within 0.002 meV of the lowest

Classical Monte Carlo on the fitted couplings, without anisotropy, polymorph S28. Those that aren't determined keep the damped fit's own values. The order parameter m is the root of the spins' share in their strongest wavevector, and the other columns are the largest cell's. χ is from the net moment's mean square with nothing subtracted, so in a cell with a net moment it grows with the cell
T (K)   m, 576 spins  m, 1152 spins  m, 3888 spins  C (k_B a spin)  χ (μB/T a spin)  net moment / saturation  wavevector
0.0122  0.408         0.410          0.255          0.87            3.8e+03          0.046                    0 0.083 0
0.0162  0.402         0.334          0.258          0.96            1.4e+03          0.030                    0 0 0.167
0.0215  0.406         0.351          0.243          1.05            2.34e+03         0.048                    0 0 0.333
0.0285  0.379         0.362          0.261          1.01            925              0.033                    0 0.167 0.5
0.0378  0.379         0.335          0.224          0.89            1e+03            0.041                    0 0.167 0
0.0501  0.371         0.333          0.211          0.87            736              0.040                    0 0 0.167
0.0665  0.363         0.299          0.196          0.94            262              0.026                    0 0 0.333

Peaks in that Monte Carlo, polymorph S28
spins  peak of m's variance (K)  maximum of smoothed C (K)  its height (k_B a spin)
576    0.07                      0.0665                     1.18
1152   0.01                      0.192                      1.14
3888   0.03                      0.0883                     1.14
peak of m's variance for 8 sets of couplings drawn from the fit's errors, each cooled through half as many temperatures, 576 spins (K): 0.05, 0.05, 0.05, 0.02, 0.09, 0.09, 0.12, 0.04
their standard deviation (K): 0.03
m at the lowest temperature (0.0122 K), from the smallest cell to the largest: 0.408, 0.410, 0.255
the largest cell's strongest wavevector at the 13 temperatures below the peak: 0 0.083 0 at 2; 0 0 0.333 at 2; 0 0.167 0.167 at 1; 0 0.167 0.333 at 1; others at 7
its highest m there: 0.270, too low to establish an order with one wavevector

The lowest order after its own relaxation in r²SCAN+U+D4, polymorph S28
state         atoms  volume (Å³ an atom)  space group  E (eV)        gap (eV)  moments (μB)
lowest order  40     14.942               P1           -90392.92578  0.89      Dy +4.92,-4.91,-4.90



Our DFT code, the run with spin–orbit coupling, polymorph S28. Fully relativistic potentials give this energy a zero of its own.
  R²SCAN+U gives a shell that isn't half full too little orbital moment, in an f shell by several times, so its orbital and total
  moments here are unreliable
Magnetization: |M| = 4.9555 μB,  M = (+4.9555, +0.0001, +0.0003) μB
E sigma→0 (E₀):  -90258.859448 eV
--- Hubbard shell moments (per corrected site; Tr N in electrons; μ in μ_B) ---
  shell 0 (Dy): Tr N=9.0076  μ_S=(+4.8730, -0.0003, -0.0021)  μ_L=(+0.7983, -0.0062, -0.0375)  μ=(+5.6713, -0.0065, -0.0396)
  shell 1 (Dy): Tr N=9.0111  μ_S=(+4.8685, -0.0013, +0.0015)  μ_L=(+0.7865, -0.0228, +0.0268)  μ=(+5.6550, -0.0242, +0.0283)
  shell 2 (Dy): Tr N=9.0123  μ_S=(-4.8659, +0.0014, +0.0010)  μ_L=(-0.6535, +0.0207, +0.0164)  μ=(-5.5194, +0.0222, +0.0173)

Our DFT code, high-frequency dielectric tensor by linear response in HSE06, polymorph S28, and the hybrid's share of exact exchange
  2.319    0.005   -0.004
  0.005    2.341   -0.015
 -0.004   -0.015    2.313
3 / trace = 3 / 6.973 = 0.43

On the structure relaxed in r2SCAN+EpsX+D4, polymorph S28 (40 atoms, P1, 14.693 Å³ an atom). The gaps are between the points of a coarse k-mesh, and so are upper limits
method and order                E (eV)        gap (eV)  net moment (μB)  moments (μB)
r2SCAN+EpsX+D4, lowest order    -90333.82825  5.679     -5.0             Dy +4.95,-4.94,-4.93
r2SCAN+EpsX+D4, parallel spins  -90333.82805  5.676     15.0             Dy +4.95,+4.94,+4.93
HSE06+D4, lowest order          -90263.24242  2.272     5.0              Dy +4.92,+4.91,-4.90
runs in which some moments turned over or changed size, to under a third, and which so ended in another state than they started in: the third row

The lowest order's own cell after that relaxation, and its moments over 0.3 μB, polymorph S28
a =   5.3740   0.0070  -0.0110  (Å; length 5.374)
b =  -2.5894   7.7001  -0.0146  (Å; length 8.124)
c =  -1.2466  -3.8905  14.2088  (Å; length 14.784)
element  fractional position   moment (μB)
Dy       0.2145 0.1935 0.1869  +4.95
Dy       0.7674 0.3834 0.0243  -4.94
Dy       0.9455 0.5777 0.3521  -4.93

Starting structure, polymorph S36, as r²SCAN+rVV10 relaxed it
atoms  volume (Å³ an atom)
40     13.840

Our DFT code, linear response in r²SCAN+U, polymorph S36, in a first state, with U in = Dy 4.0 eV, cell repeated 2×1×1
Crystal: 80 atoms, lattice volume = 1107.174 Å³
The response gave no U.

Mean energy of the shell's filled levels (eV), polymorph S36, and the U at which r²SCAN+U meets HSE06: U in + (HSE06 − at U in) / (at U in + 1 − at U in)
element  measured from                      HSE06  at U in  at U in + 1  U (eV)
Dy       the mean of the filled F p levels  0.353  -0.357   -0.903       2.7

Our DFT code, linear response in r²SCAN+U, polymorph S36, in the lowest state of the search below, with U in = Dy 2.7 eV, cell repeated 2×1×1
Crystal: 80 atoms, lattice volume = 1107.174 Å³
Dy (atom 35 and its equivalents): n₀ = 9.0116, χ₀ = -0.0186 eV⁻¹, χ = -0.0182 eV⁻¹, U = 1.091 eV
Dy (atom 36 and its equivalents): n₀ = 9.0112, χ₀ = -0.0184 eV⁻¹, χ = -0.0180 eV⁻¹, U = 1.088 eV
Dy (atom 37 and its equivalents): n₀ = 9.0088, χ₀ = -0.0175 eV⁻¹, χ = -0.0172 eV⁻¹, U = 1.090 eV

Mean energy of the shell's filled levels (eV), polymorph S36, and the U at which r²SCAN+U meets HSE06: U in + (HSE06 − at U in) / (at U in + 1 − at U in)
element  measured from                      HSE06  at U in  at U in + 1  U (eV)
Dy       the mean of the filled F p levels  0.353  0.353    -0.189       2.7

U by element, polymorph S36. The U used comes from the state before the last search, as the mean over that element's sites, and the last column is how far it moves when recalculated in that search's lowest state
element  U used (eV)  from              change (eV)
Dy       2.7          matched to HSE06  0.0

Occupation-matrix control in r²SCAN+U, polymorph S36, Dy with 9 electrons: 37 of 37 starts converged (its two orbital bases give 37 distinct high-spin fillings), and the lowest 10 are listed.
  
start                                                                above lowest (eV an ion)  gap (eV)  moments (μB)
↑ z3 xz2 yz2 z(x2-y2) xyz x(x2-3y2) y(3x2-y2), ↓ xz2 yz2             0.0000                    1.56      Dy |m| 4.91 to 4.92
↑ x3 y3 z3 x(y2-z2) y(z2-x2) z(x2-y2) xyz, ↓ x3 y3                   0.0000                    1.56      Dy |m| 4.91 to 4.92
↑ x3 y3 z3 x(y2-z2) y(z2-x2) z(x2-y2) xyz, ↓ y3 z3                   0.0021                    1.56      Dy |m| 4.91 to 4.92
↑ x3 y3 z3 x(y2-z2) y(z2-x2) z(x2-y2) xyz, ↓ z3 z(x2-y2)             0.0021                    1.56      Dy |m| 4.91 to 4.92
↑ z3 xz2 yz2 z(x2-y2) xyz x(x2-3y2) y(3x2-y2), ↓ xyz y(3x2-y2)       0.0021                    1.56      Dy |m| 4.91 to 4.92
↑ z3 xz2 yz2 z(x2-y2) xyz x(x2-3y2) y(3x2-y2), ↓ xz2 z(x2-y2)        0.0030                    1.57      Dy |m| 4.91 to 4.92
↑ x3 y3 z3 x(y2-z2) y(z2-x2) z(x2-y2) xyz, ↓ x(y2-z2) z(x2-y2)       0.0030                    1.57      Dy |m| 4.91 to 4.92
↑ z3 xz2 yz2 z(x2-y2) xyz x(x2-3y2) y(3x2-y2), ↓ yz2 z(x2-y2)        0.0030                    1.57      Dy |m| 4.91 to 4.92
↑ z3 xz2 yz2 z(x2-y2) xyz x(x2-3y2) y(3x2-y2), ↓ z(x2-y2) x(x2-3y2)  0.0030                    1.57      Dy |m| 4.91 to 4.92
↑ x3 y3 z3 x(y2-z2) y(z2-x2) z(x2-y2) xyz, ↓ y(z2-x2) z(x2-y2)       0.0030                    1.57      Dy |m| 4.91 to 4.92

The routes to the ground state at that U, polymorph S36. Each is named for its start, which the run is free to leave. The fillings tried have the nominal charge's count of electrons, or one within an electron of it. Where none of them beat the state that the search began with, an element's lowest filling is that state's
route                          E (eV)         gap (eV)  moments (μB)
lowest of all                  -90391.12739   1.562     Dy +4.91,+4.91,+4.92
each element's lowest filling  -90391.12717   1.561     Dy +4.91,+4.91,+4.92
Our code's search              -90391.08684   1.598     Dy +4.92,-4.91,+4.92
U-ramping                      not converged            none

Unlike fillings after relaxation of the cell and atoms in r²SCAN+U+D4, polymorph S36. The spin orders are calculated on filling 1
state      atoms  volume (Å³ an atom)  space group  E (eV)        gap (eV)  moments (μB)
filling 1  40     14.294               P1           -90392.99648  1.76      Dy +4.92,+4.92,+4.93
filling 2  40     14.302               P1           -90392.98758  1.782     Dy +4.92,+4.92,+4.93

The primitive cell to which the supercells and wavevectors below refer, and its spins, polymorph S36
a =   5.4986  -0.0078  -0.0289  (Å; length 5.499)
b =   2.7082   8.1244   0.0034  (Å; length 8.564)
c =   0.7358   1.3189  12.7914  (Å; length 12.880)
element  fractional position   moment (μB)
Dy       0.4287 0.7731 0.1605  +4.92
Dy       0.0783 0.5110 0.9822  +4.92
Dy       0.7014 0.4810 0.4211  +4.93

Collinear spin orders in r²SCAN+U, polymorph S36, with the occupation matrices held (which in tests changed such energies by up to about a third): the lowest 14 of 28, each against parallel spins in its own supercell (rows of the matrix on the primitive cell)
supercell    spins   above parallel (meV a primitive cell)  gap (eV)
100/010/001  udu     -0.199                                 1.80
100/010/002  uuuddd  -0.198                                 1.80
100/020/001  ududud  -0.195                                 1.80
100/011/002  uuuddd  -0.194                                 1.80
100/010/002  uudddu  -0.153                                 1.80
100/010/001  udd     -0.153                                 1.80
100/020/001  uddduu  -0.151                                 1.80
100/011/002  uudddu  -0.151                                 1.80
101/010/002  uuuddd  -0.114                                 1.80
101/011/002  uuuddd  -0.113                                 1.79
110/020/001  ududud  -0.112                                 1.79
110/020/001  uuuddd  -0.081                                 1.79
101/011/002  ududud  -0.080                                 1.79
200/010/001  uuuddd  -0.077                                 1.79

The order that is called the lowest from here on, polymorph S36
udu in 100/010/001

Heisenberg fit, E = −Σ J s·s′ over pairs of unit spins within 8.25 Å, polymorph S36: 28 orders, rms energy 0.110 meV, rms miss of an order that is left out 0.015 meV
pair   distance (Å)  pairs a cell  J (meV)         error (meV)
Dy–Dy  4.00–4.00     1             0.021           0.003
Dy–Dy  4.28–4.29     2             -0.049          0.002
Dy–Dy  5.50–5.50     3             0.001           0.001
Dy–Dy  5.92–5.92     1             -0.000          0.003
Dy–Dy  6.04–6.04     1             0.000           0.003
Dy–Dy  6.19–6.19     1             -0.000          0.002
Dy–Dy  6.70–6.70     1             not determined
Dy–Dy  7.22–7.22     1             not determined
Dy–Dy  7.48–7.48     1             not determined
Dy–Dy  7.68–7.68     1             not determined
Dy–Dy  7.82–7.83     2             not determined
Dy–Dy  8.24–8.24     1             not determined

Our DFT code, HSE06, polymorph S36, the lowest order, run in supercell 100/010/002
Crystal: 80 atoms, lattice volume = 1143.486 Å³
Magnetization: 10.0000 μB (356.0000 up, 346.0000 down)
Absolute magnetization: 30.1237 μB (∫|ρ↑−ρ↓|, with the PAW one-centre terms)
E sigma→0 (E₀):  -180519.599481 eV

Our DFT code, HSE06, polymorph S36, a rival (uuuddd in 100/010/002), run in supercell 100/010/002
Crystal: 80 atoms, lattice volume = 1143.486 Å³
Magnetization: 0.0000 μB (351.0000 up, 351.0000 down)
Absolute magnetization: 30.1237 μB (∫|ρ↑−ρ↓|, with the PAW one-centre terms)
E sigma→0 (E₀):  -180519.599481 eV

That rival above the lowest order, polymorph S36. It is the closest among the orders that fit one supercell with the lowest, kept their moments before the hybrid and differ from it in the fitted pairs' alignments. The hybrid's difference is rounded to a hundredth of a meV
functional  meV a primitive cell
r²SCAN+U    0.001
HSE06       0.000



The lowest order after its own relaxation in r²SCAN+U+D4, polymorph S36
state         atoms  volume (Å³ an atom)  space group  E (eV)        gap (eV)  moments (μB)
lowest order  40     14.294               P1           -90392.99669  1.805     Dy +4.92,-4.92,+4.93



Our DFT code, the run with spin–orbit coupling, polymorph S36. Fully relativistic potentials give this energy a zero of its own.
  R²SCAN+U gives a shell that isn't half full too little orbital moment, in an f shell by several times, so its orbital and total
  moments here are unreliable
Magnetization: |M| = 4.9527 μB,  M = (+4.9527, +0.0059, +0.0001) μB
E sigma→0 (E₀):  -90258.888757 eV
--- Hubbard shell moments (per corrected site; Tr N in electrons; μ in μ_B) ---
  shell 0 (Dy): Tr N=9.0107  μ_S=(+4.8679, +0.0026, +0.0003)  μ_L=(+0.6673, +0.0486, +0.0001)  μ=(+5.5352, +0.0512, +0.0004)
  shell 1 (Dy): Tr N=9.0105  μ_S=(-4.8674, +0.0006, +0.0015)  μ_L=(-0.6516, +0.0107, +0.0233)  μ=(-5.5191, +0.0113, +0.0248)
  shell 2 (Dy): Tr N=9.0078  μ_S=(+4.8703, +0.0026, -0.0018)  μ_L=(+0.6675, +0.0485, -0.0270)  μ=(+5.5379, +0.0511, -0.0288)

Our DFT code, high-frequency dielectric tensor by linear response in HSE06, polymorph S36, and the hybrid's share of exact exchange
  2.393    0.007   -0.000
  0.007    2.406    0.005
 -0.000    0.005    2.369
3 / trace = 3 / 7.168 = 0.419

On the structure relaxed in r2SCAN+EpsX+D4, polymorph S36 (40 atoms, P1, 13.989 Å³ an atom). The gaps are between the points of a coarse k-mesh, and so are upper limits
method and order                E (eV)        gap (eV)  net moment (μB)  moments (μB)
r2SCAN+EpsX+D4, lowest order    -90335.37464  6.565     5.0              Dy +4.95,-4.94,+4.95
r2SCAN+EpsX+D4, parallel spins  -90335.37452  6.525     15.0             Dy +4.95,+4.94,+4.95
HSE06+D4, lowest order          -90263.37499  3.253     5.0              Dy +4.92,-4.91,+4.92

The lowest order's own cell after that relaxation, and its moments over 0.3 μB, polymorph S36
a =   5.4914  -0.0011  -0.0109  (Å; length 5.491)
b =   2.7140   7.9054  -0.0425  (Å; length 8.358)
c =   0.7788   1.1971  12.8815  (Å; length 12.960)
element  fractional position   moment (μB)
Dy       0.4252 0.7699 0.1659  +4.95
Dy       0.0778 0.5100 0.9801  -4.94
Dy       0.7056 0.4803 0.4235  +4.95

Starting structure, polymorph S41, as r²SCAN+rVV10 relaxed it
atoms  volume (Å³ an atom)
40     14.457

Our DFT code, linear response in r²SCAN+U, polymorph S41, in a first state, with U in = Dy 4.0 eV, cell repeated 2×1×1
Crystal: 80 atoms, lattice volume = 1156.577 Å³
Dy (atom 35 and its equivalents): n₀ = 9.0064, χ₀ = -0.0145 eV⁻¹, χ = -0.0143 eV⁻¹, U = 1.051 eV
Dy (atom 36 and its equivalents): n₀ = 9.0051, χ₀ = -0.0161 eV⁻¹, χ = -0.0158 eV⁻¹, U = 1.061 eV
Dy (atom 37 and its equivalents): n₀ = 9.0035, χ₀ = -0.0142 eV⁻¹, χ = -0.0140 eV⁻¹, U = 1.097 eV

Mean energy of the shell's filled levels (eV), polymorph S41, and the U at which r²SCAN+U meets HSE06: U in + (HSE06 − at U in) / (at U in + 1 − at U in)
element  measured from                      HSE06  at U in  at U in + 1  U (eV)
Dy       the mean of the filled F p levels  0.739  0.013    -0.528       2.66

Our DFT code, linear response in r²SCAN+U, polymorph S41, in the lowest state of the search below, with U in = Dy 2.66 eV, cell repeated 2×1×1
Crystal: 80 atoms, lattice volume = 1156.577 Å³
Dy (atom 35 and its equivalents): n₀ = 9.0118, χ₀ = -0.0190 eV⁻¹, χ = -0.0185 eV⁻¹, U = 1.172 eV
Dy (atom 36 and its equivalents): n₀ = 9.0115, χ₀ = -0.0222 eV⁻¹, χ = -0.0214 eV⁻¹, U = 1.653 eV
Dy (atom 37 and its equivalents): n₀ = 9.0083, χ₀ = -0.0185 eV⁻¹, χ = -0.0181 eV⁻¹, U = 1.206 eV

Mean energy of the shell's filled levels (eV), polymorph S41, and the U at which r²SCAN+U meets HSE06: U in + (HSE06 − at U in) / (at U in + 1 − at U in)
element  measured from                      HSE06  at U in  at U in + 1  U (eV)
Dy       the mean of the filled F p levels  0.745  0.739    0.203        2.65

U by element, polymorph S41. The U used comes from the state before the last search, as the mean over that element's sites, and the last column is how far it moves when recalculated in that search's lowest state
element  U used (eV)  from              change (eV)
Dy       2.66         matched to HSE06  -0.01

Occupation-matrix control in r²SCAN+U, polymorph S41, Dy with 9 electrons: 37 of 37 starts converged (its two orbital bases give 37 distinct high-spin fillings), and the lowest 10 are listed.
  
start                                                                 above lowest (eV an ion)  gap (eV)  moments (μB)
↑ x3 y3 z3 x(y2-z2) y(z2-x2) z(x2-y2) xyz, ↓ z(x2-y2) xyz             0.0000                    0.83      Dy |m| 4.90 to 4.92
↑ z3 xz2 yz2 z(x2-y2) xyz x(x2-3y2) y(3x2-y2), ↓ xyz y(3x2-y2)        0.0012                    0.83      Dy |m| 4.90 to 4.92
↑ x3 y3 z3 x(y2-z2) y(z2-x2) z(x2-y2) xyz, ↓ y(z2-x2) xyz             0.0033                    0.85      Dy |m| 4.90 to 4.92
↑ z3 xz2 yz2 z(x2-y2) xyz x(x2-3y2) y(3x2-y2), ↓ yz2 xyz              0.0044                    0.85      Dy |m| 4.90 to 4.92
↑ z3 xz2 yz2 z(x2-y2) xyz x(x2-3y2) y(3x2-y2), ↓ xz2 xyz              0.0054                    0.82      Dy |m| 4.90 to 4.92
↑ z3 xz2 yz2 z(x2-y2) xyz x(x2-3y2) y(3x2-y2), ↓ xyz x(x2-3y2)        0.0054                    0.82      Dy |m| 4.90 to 4.92
↑ x3 y3 z3 x(y2-z2) y(z2-x2) z(x2-y2) xyz, ↓ x3 xyz                   0.0054                    0.82      Dy |m| 4.90 to 4.92
↑ x3 y3 z3 x(y2-z2) y(z2-x2) z(x2-y2) xyz, ↓ z3 y(z2-x2)              0.0058                    0.84      Dy |m| 4.90 to 4.92
↑ z3 xz2 yz2 z(x2-y2) xyz x(x2-3y2) y(3x2-y2), ↓ z3 y(3x2-y2)         0.0062                    0.83      Dy |m| 4.90 to 4.92
↑ z3 xz2 yz2 z(x2-y2) xyz x(x2-3y2) y(3x2-y2), ↓ x(x2-3y2) y(3x2-y2)  0.0096                    0.83      Dy |m| 4.90 to 4.92

The routes to the ground state at that U, polymorph S41. Each is named for its start, which the run is free to leave. The fillings tried have the nominal charge's count of electrons, or one within an electron of it. Where none of them beat the state that the search began with, an element's lowest filling is that state's
route                          E (eV)         gap (eV)  moments (μB)
lowest of all                  -90391.08764   0.827     Dy +4.92,+4.90,+4.92
each element's lowest filling  -90391.08746   0.828     Dy +4.92,+4.90,+4.92
Our code's search              -90391.0715    0.82      Dy +4.92,+4.90,+4.92
U-ramping                      not converged            none

Unlike fillings after relaxation of the cell and atoms in r²SCAN+U+D4, polymorph S41. The spin orders are calculated on filling 1
state      atoms  volume (Å³ an atom)  space group  E (eV)        gap (eV)  moments (μB)
filling 1  40     14.947               P1           -90392.89364  1.034     Dy +4.92,+4.91,+4.92
filling 2  40     14.943               P1           -90392.88279  1.065     Dy +4.92,+4.91,+4.92

The primitive cell to which the supercells and wavevectors below refer, and its spins, polymorph S41
a =   5.3863  -0.0086  -0.0089  (Å; length 5.386)
b =   2.6006   7.7505  -0.0132  (Å; length 8.175)
c =   1.6572   3.4792  14.3072  (Å; length 14.817)
element  fractional position   moment (μB)
Dy       0.9904 0.0398 0.2037  +4.92
Dy       0.3482 0.3957 0.0446  +4.91
Dy       0.3257 0.2515 0.3764  +4.92

Collinear spin orders in r²SCAN+U, polymorph S41, with the occupation matrices held (which in tests changed such energies by up to about a third): the lowest 14 of 32, each against parallel spins in its own supercell (rows of the matrix on the primitive cell)
supercell    spins   above parallel (meV a primitive cell)  gap (eV)
100/010/001  udd     -0.254                                 1.04
100/010/002  uddduu  -0.254                                 1.04
100/020/001  uddduu  -0.238                                 1.04
100/011/002  uddduu  -0.237                                 1.04
101/011/002  uddduu  -0.211                                 1.05
110/020/001  uddduu  -0.211                                 1.05
200/010/001  uddduu  -0.199                                 1.05
101/010/002  uddduu  -0.199                                 1.05
200/010/001  uudddu  -0.177                                 1.05
101/010/002  uudddu  -0.177                                 1.05
110/020/001  uudddu  -0.164                                 1.05
101/011/002  uudddu  -0.163                                 1.05
100/011/002  uudddu  -0.157                                 1.03
100/020/001  uudddu  -0.154                                 1.03

The order that is called the lowest from here on, polymorph S41
udd in 100/010/001

Heisenberg fit, E = −Σ J s·s′ over pairs of unit spins within 11.0 Å, polymorph S41: 32 orders, rms energy 0.153 meV, rms miss of an order that is left out 0.008 meV
pair   distance (Å)  pairs a cell  J (meV)  error (meV)
Dy–Dy  4.10–4.10     1             0.012    0.006
Dy–Dy  4.23–4.32     3             -0.033   0.006
Dy–Dy  4.75–4.75     1             -0.001   0.001
Dy–Dy  5.39–5.39     3             -0.001   0.000
Dy–Dy  6.00–6.04     2             -0.004   0.001
Dy–Dy  7.15–7.22     2             -0.000   0.001
Dy–Dy  8.06–8.13     4             -0.000   0.001
Dy–Dy  8.18–8.24     6             0.000    0.000
Dy–Dy  8.58–8.58     1             -0.001   0.006
Dy–Dy  8.69–8.78     2             -0.028   0.006
Dy–Dy  8.79–8.79     1             0.025    0.006
Dy–Dy  9.42–9.50     3             0.000    0.001
Dy–Dy  9.53–9.53     1             0.000    0.001
Dy–Dy  10.22–10.30   3             -0.000   0.001
Dy–Dy  10.54–10.54   1             -0.000   0.001
Dy–Dy  10.77–10.85   4             -0.000   0.001




Classical Monte Carlo on the fitted couplings, without anisotropy, polymorph S41. The order parameter m is the root of the spins' share in their strongest wavevector, and the other columns are the largest cell's. χ is from the net moment's mean square with nothing subtracted, so in a cell with a net moment it grows with the cell
T (K)   m, 576 spins  m, 1152 spins  m, 3888 spins  C (k_B a spin)  χ (μB/T a spin)  net moment / saturation  wavevector
0.0224  0.844         0.907          0.894          1.07            13               0.003                    0.167 0.083 0.333
0.0298  0.808         0.869          0.866          1.04            13.3             0.004                    0.167 0.083 0.333
0.0395  0.722         0.810          0.819          1.13            14.4             0.005                    0.167 0.083 0.333
0.0524  0.597         0.702          0.736          1.21            12.7             0.005                    0.167 0.083 0.333
0.0696  0.476         0.606          0.359          1.31            14.2             0.006                    0.167 0.083 0.333
0.0924  0.357         0.321          0.175          1.35            17.2             0.008                    0.167 0.083 0.333
0.123   0.286         0.204          0.126          1.01            17.5             0.009                    0.111 0.083 0.167
0.163   0.234         0.166          0.101          1.08            15.3             0.010                    0.111 0 0.333

Peaks in that Monte Carlo, polymorph S41
spins  peak of m's variance (K)  maximum of smoothed C (K)  its height (k_B a spin)
576    0.05                      0.0861                     1.25
1152   0.08                      0.0802                     1.34
3888   0.07                      0.0747                     1.40
peak of m's variance for 8 sets of couplings drawn from the fit's errors, each cooled through half as many temperatures, 576 spins (K): 0.08, 0.04, 0.11, 0.1, 0.11, 0.07, 0.08, 0.07
their standard deviation (K): 0.02
m at the lowest temperature (0.0158 K), from the smallest cell to the largest: 0.902, 0.933, 0.928
the largest cell's strongest wavevector at the 22 temperatures below the peak: 0.167 0.083 0.333 at 22
its highest m there: 0.928
